# The study of a defect in HSE06 for F3-1: Sr5Ti9Hg3PbO27

Its self-consistent runs, the preliminary ones and those for corrections included. Energies and band edges depend on the cutoff and k-points, and different programs and functionals share no zero. A gap that is reported also takes in k-points off these meshes
| Program | Functional | Cutoff (eV) | Cell | Å³/atom | k-points | Energy (eV) | Band edges on its mesh (eV) | Pressure (GPa) | Largest force (eV/Å) |
| --- | --- | --- | --- | --- | --- | --- | --- | --- | --- |
| Our DFT code | r2scan+rvv10 | 500 | Sr5Pb1Hg3Ti9O27 | 11.768 | 13 | −109097.49494 | 10.3374 12.5816 | −0.051 | 0.0620 |
| Our DFT code | r2scan+rvv10 | 500 | Sr5Pb1Hg3Ti9O27 | 11.748 | 13 | −109097.49770 | 10.3737 12.5984 | −0.001 | 0.0067 |
| Our DFT code | r2scan+rvv10 | 500 | Sr5Pb1Hg3Ti9O27 | 11.748 | 42 | −109097.49777 | 10.3674 12.5802 | −0.001 | 0.0070 |
| Our DFT code | r2scan (the frozen core as stored) | 500 | Sr5Pb1Hg3Ti9O27 | 11.748 | 13 | −109130.49159 | 10.3846 12.6252 | 1.547 | 0.0280 |
| Our DFT code | r2scan (the frozen core as stored) | 500 | Sr5Pb1Hg3Ti9O27 | 11.748 | 42 | −109130.49166 | 10.3783 12.6066 | 1.547 | 0.0278 |
| Our DFT code | r2scan (the frozen core as stored) | 500 | Sr5Pb1Hg3Ti9O27 | 11.748 | 42 | −109130.49166 | 10.3783 12.6066 |  |  |
| Our DFT code | hse06 (the frozen core as stored) | 500 | Sr5Pb1Hg3Ti9O27 | 11.748 | 6 | −108953.38007 | 9.8912 12.9966 |  |  |
| Our DFT code | r2scan (the frozen core as stored) | 500 | Sr5Pb1Hg3Ti9O27 | 11.748 | 22 | −109130.49159 | 10.3846 12.6252 | 1.547 | 0.0279 |
| VASP | r2scan | 420 | Sr5Pb1Hg3Ti9O27 | 11.748 | 22 | −687.14435 |  | 0.180 | 0.1473 |
| VASP | r2scan+rvv10 | 420 | Sr5Pb1Hg3Ti9O27 | 11.748 | 22 | −678.79536 |  | −1.268 | 0.1669 |
| Our DFT code | r2scan | 500 | Sr5Pb1Hg3Ti9O27 | 11.748 | 13 | −109130.49726 | 10.3872 12.6283 | 1.592 | 0.0261 |
| Our DFT code | r2scan | 500 | Sr5Pb1Hg3Ti9O27 | 11.748 | 42 | −109130.49733 | 10.3808 12.6097 | 1.592 | 0.0260 |
| Our DFT code | r2scan | 500 | Sr5Pb1Hg3Ti9O27 | 11.748 | 13 | −109130.49726 | 10.3872 12.6283 |  |  |
| Our DFT code | r2scan | 500 | Sr5Pb1Hg3Ti9O27 | 11.748 | 22 | −109130.49723 | 10.3573 12.6097 |  |  |

Its other runs
| Program | Run | Functional | Cutoff or basis | Atoms | k-mesh | Charge | Energy (eV) | Levels round the gap (eV) |
| --- | --- | --- | --- | --- | --- | --- | --- | --- |
| VASP | supercell | pbesol | 300 eV | 90 | one point |  | −702.17838 | 3.425 3.580 5.647 5.760 |
| VASP | supercell | pbesol | 300 eV | 90 | one point | +1 | −708.58858 | 3.420 3.566 5.624 5.742 |
| VASP | supercell | pbesol | 300 eV | 90 | one point | +1 | −708.60938 | 3.429 3.587 5.661 5.755 |
| VASP | supercell | pbesol | 300 eV | 90 | one point | +1 | −708.59826 | 3.428 3.590 5.642 5.749 |
| VASP | supercell | pbesol | 300 eV | 90 | one point | -1 | −697.55221 | 3.504 5.282 5.655 5.740 |
| VASP | supercell | pbesol | 300 eV | 90 | one point | -1 | −697.56156 | 3.510 5.268 5.644 5.742 |
| VASP | supercell | pbesol | 300 eV | 90 | one point | -1 | −697.85610 | 3.597 5.074 5.634 5.802 |
| VASP | supercell | pbesol | 300 eV | 90 | one point | -1 | −697.85766 | 3.585 5.064 5.600 5.795 |
| VASP | supercell | pbesol | 300 eV | 90 | one point | -1 | −697.85577 | 3.587 5.054 5.610 5.804 |
| VASP | supercell | pbesol | 300 eV | 90 | one point |  | −703.00681 | 3.554 5.529 5.694 5.869; 3.432 3.558 5.592 5.727 |
| VASP | supercell | pbesol | 300 eV | 90 | one point |  | −703.06315 | 3.565 5.172 5.589 5.790; 3.451 3.574 5.356 5.601 |
| VASP | supercell | pbesol | 300 eV | 90 | one point |  | −703.01072 | 3.552 5.537 5.690 5.877; 3.435 3.555 5.604 5.726 |
| VASP | supercell | r2scan+rvv10 | 420 eV | 90 | one point |  | −1357.73576 | 3.090 3.238 5.659 5.761 |
| VASP | supercell | r2scan+rvv10 | 420 eV | 90 | one point | +1 | −1373.22217 | 3.089 3.233 5.673 5.761 |
| VASP | supercell | r2scan+rvv10 | 420 eV | 90 | one point | -1 | −1362.54007 | 3.237 5.006 5.646 5.801 |
| VASP | supercell | r2scan+rvv10 | 420 eV | 90 | one point |  | −1367.76461 | 3.225 5.017 5.636 5.794; 3.111 3.235 5.415 5.654 |
| VASP | supercell distorted for a carrier | pbesol | 300 eV | 90 | one point | +1 | −708.14979 | 3.476 3.565 5.033 5.643 |
| VASP | supercell distorted for a carrier | pbesol | 300 eV | 90 | one point | +1 | −708.15311 | 3.471 3.560 5.035 5.635 |
| VASP | supercell distorted for a carrier | pbesol | 300 eV | 90 | one point | +1 | −707.79258 | 3.471 3.666 5.396 5.550 |
| VASP | supercell distorted for a carrier | pbesol | 300 eV | 90 | one point | +1 | −707.61519 | 3.490 3.643 5.400 5.533 |
| VASP | supercell distorted for a carrier | r2scan+rvv10 | 420 eV | 90 | one point | +1 | −1372.67371 | 3.138 3.226 4.888 5.665 |
| VASP | supercell | pbesol | 300 eV | 90 | one point | +1 | −708.61227 | 3.429 3.584 5.652 5.739 |
| VASP | supercell | pbesol | 300 eV | 90 | one point |  | −702.17428 | 3.430 3.576 5.624 5.730 |
| VASP | supercell | hse06 | 420 eV | 90 | one point | +1 | −824.90674 | 2.520 2.718 6.059 6.149 |
| VASP | supercell | hse06 | 420 eV | 90 | one point |  | −818.87484 | 2.525 2.723 6.051 6.157 |
| VASP | supercell | hse06 | 420 eV | 90 | one point |  | −819.24595 | 2.719 4.861 5.999 6.178; 2.542 2.731 5.848 6.023 |
| VASP | supercell | hse06 | 420 eV | 90 | one point | -1 | −813.82666 | 2.731 4.965 6.006 6.178 |
| VASP | supercell | hse06 | 420 eV | 90 | one point |  | −819.13442 | 2.686 5.068 6.051 6.232; 2.493 2.693 5.957 6.074 |
